# A shear to the peak of the stress for S1: CsRbAgBrF2

Its self-consistent runs. A gap that is reported also takes in k-points off these meshes
| Program | Functional | Cutoff (eV) | Cell | Å³/atom | k-points | Energy (eV) | Band edges on its mesh (eV) | Pressure (GPa) | Largest force (eV/Å) |
| --- | --- | --- | --- | --- | --- | --- | --- | --- | --- |
| Our DFT code | r2scan+rvv10 | 500 | Cs2Rb2Ag2Br2F4 | 24.912 | 20 | −41958.39038 | 4.8621 7.7962 | −0.076 | 0.0003 |
| Our DFT code | r2scan+rvv10 | 500 | Cs2Rb2Ag2Br2F4 | 25.161 | 20 | −41958.38450 | 4.7256 7.6659 | −0.385 | 0.0004 |
| Our DFT code | r2scan+rvv10 | 500 | Cs2Rb2Ag2Br2F4 | 25.161 | 20 | −41958.38543 | 4.7591 7.6862 | −0.287 | 0.0007 |
| Our DFT code | r2scan+rvv10 | 500 | Cs2Rb2Ag2Br2F4 | 25.161 | 20 | −41958.38575 | 4.7639 7.6717 | −0.321 | 0.0008 |
| Our DFT code | r2scan+rvv10 | 500 | Cs2Rb2Ag2Br2F4 | 24.826 | 20 | −41958.39065 | 4.8947 7.8375 | 0.003 | 0.0007 |
| Our DFT code | r2scan+rvv10 | 500 | Cs2Rb2Ag2Br2F4 | 24.568 | 20 | −41958.35047 | 4.9957 7.9641 | 0.281 | 0.0005 |
| Our DFT code | r2scan+rvv10 | 500 | Cs2Rb2Ag2Br2F4 | 24.896 | 20 | −41958.35521 | 4.8850 7.8034 | −0.011 | 0.0003 |
| Our DFT code | r2scan+rvv10 | 500 | Cs2Rb2Ag2Br2F4 | 24.889 | 20 | −41958.35519 | 4.8896 7.8074 | −0.001 | 0.0015 |
| Our DFT code | r2scan+rvv10 | 500 | Cs2Rb2Ag2Br2F4 | 24.970 | 20 | −41958.24988 | 4.8833 7.7695 | 0.046 | 0.0020 |
| Our DFT code | r2scan+rvv10 | 500 | Cs2Rb2Ag2Br2F4 | 25.053 | 20 | −41958.24974 | 4.8820 7.7290 | −0.004 | 0.0010 |
| Our DFT code | r2scan+rvv10 | 500 | Cs2Rb2Ag2Br2F4 | 25.048 | 20 | −41958.24992 | 4.8829 7.7323 | −0.001 | 0.0019 |
| Our DFT code | r2scan+rvv10 | 500 | Cs2Rb2Ag2Br2F4 | 25.189 | 20 | −41958.10258 | 4.8763 7.6717 | 0.098 | 0.0020 |
| Our DFT code | r2scan+rvv10 | 500 | Cs2Rb2Ag2Br2F4 | 25.304 | 20 | −41958.10160 | 4.8439 7.6173 | 0.015 | 0.0013 |
| Our DFT code | r2scan+rvv10 | 500 | Cs2Rb2Ag2Br2F4 | 25.317 | 20 | −41958.10225 | 4.8353 7.6119 | 0.007 | 0.0003 |
| Our DFT code | r2scan+rvv10 | 500 | Cs2Rb2Ag2Br2F4 | 25.557 | 20 | −41957.98146 | 4.7818 7.5385 | 0.482 | 0.0012 |
| Our DFT code | r2scan+rvv10 | 500 | Cs2Rb2Ag2Br2F4 | 26.171 | 20 | −41958.01215 | 4.5794 7.2867 | 0.389 | 0.0008 |
| Our DFT code | r2scan+rvv10 | 500 | Cs2Rb2Ag2Br2F4 | 27.082 | 20 | −41958.01419 | 4.1439 6.8930 | −0.396 | 0.0018 |
| Our DFT code | r2scan+rvv10 | 500 | Cs2Rb2Ag2Br2F4 | 26.627 | 20 | −41958.02198 | 4.3484 7.0839 | −0.027 | 0.0003 |
| Our DFT code | r2scan+rvv10 | 500 | Cs2Rb2Ag2Br2F4 | 26.597 | 20 | −41958.02200 | 4.3599 7.0965 | −0.002 | 0.0018 |
| Our DFT code | r2scan+rvv10 | 500 | Cs2Rb2Ag2Br2F4 | 25.186 | 20 | −41958.17910 | 4.8581 7.6675 | −0.030 | 0.0007 |
| Our DFT code | r2scan+rvv10 | 500 | Cs2Rb2Ag2Br2F4 | 25.156 | 20 | −41958.17904 | 4.8707 7.6820 | −0.004 | 0.0014 |
| Our DFT code | r2scan+rvv10 | 500 | Cs2Rb2Ag2Br2F4 | 25.441 | 20 | −41958.02695 | 4.8070 7.5714 | 0.205 | 0.0006 |
| Our DFT code | r2scan+rvv10 | 500 | Cs2Rb2Ag2Br2F4 | 25.692 | 20 | −41958.03442 | 4.6832 7.4662 | 0.145 | 0.0013 |
| Our DFT code | r2scan+rvv10 | 500 | Cs2Rb2Ag2Br2F4 | 26.453 | 20 | −41958.04423 | 4.3392 7.1409 | −0.170 | 0.0009 |
| Our DFT code | r2scan+rvv10 | 500 | Cs2Rb2Ag2Br2F4 | 26.046 | 20 | −41958.04280 | 4.5096 7.3176 | 0.040 | 0.0009 |
| Our DFT code | r2scan+rvv10 | 500 | Cs2Rb2Ag2Br2F4 | 26.126 | 20 | −41958.04393 | 4.4751 7.2830 | 0.005 | 0.0004 |
| Our DFT code | r2scan+rvv10 | 500 | Cs2Rb2Ag2Br2F4 | 25.238 | 20 | −41958.14099 | 4.8525 7.6451 | −0.010 | 0.0012 |
| Our DFT code | r2scan+rvv10 | 500 | Cs2Rb2Ag2Br2F4 | 25.395 | 20 | −41958.06389 | 4.8168 7.5829 | 0.071 | 0.0010 |
| Our DFT code | r2scan+rvv10 | 500 | Cs2Rb2Ag2Br2F4 | 25.482 | 20 | −41958.06578 | 4.7741 7.5453 | 0.038 | 0.0005 |
| Our DFT code | r2scan+rvv10 | 500 | Cs2Rb2Ag2Br2F4 | 25.592 | 20 | −41958.06800 | 4.7179 7.4977 | 0.001 | 0.0008 |
